# Phonons of CoBr2 in DFT: Zn5Fe5Co5Br24O3

Calculated with VASP (r²SCAN+rVV10) and phonopy.

## The displacements

| Run | Atom | Displacement (Å) | Energy above the undisplaced cell (meV) | Restoring force over displacement (eV/Å²) | Electronic steps |
| --- | --- | --- | --- | --- | --- |
| 1 | Co 1 | 0.0068 −0.0117 −0.0147 | 0.40 | 3.067 | 37 |
| 2 | Br 19 | 0.0068 −0.0117 −0.0147 | 1.00 | 4.946 | 40 |
| 3 | Br 19 | −0.0068 0.0117 0.0147 | 0.93 | 4.713 | 38 |
| 4 | Co 1 | −0.0068 0.0117 0.0147 | 0.40 | 3.050 | 39 |

## The run that the report quotes

```
DAV:  31    -0.755220520791E+03   -0.32044E-04   -0.34333E-04 19832   0.385E-01    0.536E-02
DAV:  32    -0.755220555932E+03   -0.35141E-04   -0.31785E-04 21976   0.266E-01    0.440E-02
DAV:  33    -0.755220568842E+03   -0.12910E-04   -0.58479E-05 19424   0.143E-01    0.345E-02
DAV:  34    -0.755220580036E+03   -0.11194E-04   -0.40054E-05 15656   0.165E-01    0.216E-02
DAV:  35    -0.755220598487E+03   -0.18451E-04   -0.59248E-05 21280   0.115E-01    0.126E-02
DAV:  36    -0.755220606457E+03   -0.79699E-05   -0.14116E-05 14392   0.750E-02    0.882E-03
DAV:  37    -0.755220605247E+03    0.12093E-05   -0.13867E-06  8160   0.348E-02
   1 F= -.75522061E+03 E0= -.75522061E+03  d E =-.362230E-12  mag=    54.0000
```

```
  FREE ENERGIE OF THE ION-ELECTRON SYSTEM (eV)
  ---------------------------------------------------
  free  energy   TOTEN  =      -755.22060525 eV

  energy  without entropy=     -755.22060525  energy(sigma->0) =     -755.22060525
 POSITION                                       TOTAL-FORCE (eV/Angst)
 -----------------------------------------------------------------------------------
      0.00676     -0.01171     -0.01473        -0.043972      0.074667      0.003731
     -7.44761      0.00000      0.00000         0.004787      0.009092      0.011465
     -3.72380      0.00000      0.00000         0.004500      0.008876      0.011514
      3.72380     -6.44982      0.00000         0.000320     -0.010087      0.007818
     -3.72380     -6.44982      0.00000        -0.001513     -0.003817      0.003807
     -0.00000     -6.44982      0.00000         0.000935     -0.001397      0.002413
      1.86190     -3.22491      0.00000         0.000271     -0.010714      0.007674
     -5.58570     -3.22491      0.00000         0.001200     -0.001784      0.002405
     -1.86190     -3.22491      0.00000        -0.001928     -0.004885      0.003820
      0.00000      0.00000     -6.08555        -0.000393     -0.000432     -0.000416
     -7.44761      0.00000     -6.08555         0.000407     -0.000123      0.000116
     -3.72380      0.00000     -6.08555         0.000339     -0.000459      0.000386
      3.72380     -6.44982     -6.08555         0.000264      0.000184      0.000064
     -3.72380     -6.44982     -6.08555        -0.000265      0.000763      0.000143
     -0.00000     -6.44982     -6.08555         0.000349      0.000000      0.000257
      1.86190     -3.22491     -6.08555        -0.000128     -0.000357      0.000051
     -5.58570     -3.22491     -6.08555         0.000531     -0.000648      0.000281
     -1.86190     -3.22491     -6.08555        -0.000252      0.000128      0.000059
     -3.72380     -8.59976    -10.74548        -0.004960     -0.011333     -0.010048
      0.00000     -8.59976    -10.74548        -0.001157     -0.000562      0.001518
      3.72380     -8.59976    -10.74548         0.018902     -0.014929     -0.022011
     -5.58570     -5.37485    -10.74548         0.000507      0.001173      0.002605
     -1.86190     -5.37485    -10.74548         0.000312      0.000999      0.002549
      1.86190     -5.37485    -10.74548        -0.000599      0.001922      0.001958
     -7.44760     -2.14994    -10.74548        -0.001713      0.000476      0.001291
     -3.72380     -2.14994    -10.74548         0.000624     -0.000638      0.001829
      0.00000     -2.14994    -10.74548         0.003636     -0.005127      0.002231
     -3.72380     -8.59976     -4.65993         0.000285     -0.000147      0.003479
      0.00000     -8.59976     -4.65993        -0.000399     -0.000751      0.003585
      3.72380     -8.59976     -4.65993         0.000430     -0.000278      0.003548
     -5.58570     -5.37485     -4.65993        -0.000114      0.000067      0.002899
     -1.86190     -5.37485     -4.65993        -0.000375      0.000054      0.003510
      1.86190     -5.37485     -4.65993         0.000576      0.000522      0.003556
     -7.44760     -2.14994     -4.65993         0.000004      0.000389      0.003488
     -3.72380     -2.14994     -4.65993        -0.000325     -0.000205      0.003422
      0.00000     -2.14994     -4.65993         0.000393      0.000060      0.003972
     -5.58571     -7.52478     -7.51117         0.000357      0.000315     -0.000319
     -1.86190     -7.52478     -7.51117        -0.000345     -0.000326     -0.000883
      1.86190     -7.52478     -7.51117        -0.000006     -0.000144     -0.000685
     -7.44761     -4.29988     -7.51117         0.000385     -0.000023     -0.000756
     -3.72381     -4.29988     -7.51117        -0.000604     -0.000132     -0.000809
     -0.00000     -4.29988     -7.51117         0.000220      0.000793     -0.001407
     -9.30951     -1.07497     -7.51117         0.000357     -0.000038     -0.000691
     -5.58571     -1.07497     -7.51117        -0.000395     -0.000390     -0.000935
     -1.86190     -1.07497     -7.51117         0.000296     -0.000633     -0.000802
     -5.58571     -7.52478     -1.42562         0.003633     -0.005487     -0.002408
     -1.86190     -7.52478     -1.42562         0.000515     -0.000685     -0.002719
      1.86190     -7.52478     -1.42562        -0.001625      0.000762     -0.003308
     -7.44761     -4.29988     -1.42562        -0.000826      0.001698     -0.002512
     -3.72381     -4.29988     -1.42562         0.000638      0.000912     -0.001762
     -0.00000     -4.29988     -1.42562         0.000421      0.001462     -0.001900
     -9.30951     -1.07497     -1.42562         0.022100     -0.016870     -0.029079
     -5.58571     -1.07497     -1.42562        -0.000941     -0.000470     -0.002978
     -1.86190     -1.07497     -1.42562        -0.005656     -0.011444     -0.015013
 -----------------------------------------------------------------------------------
    total drift:                               -0.002972      0.003989     -0.050935
```

## Frequencies at the wave vectors that the supercell holds, in THz

(0.000, 0.000, 0.500): 0.58 0.58 1.28 2.95 2.95 4.65 5.28 5.28 6.39

(0.000, −0.333, 0.000): 1.65 2.05 3.07 3.23 3.97 4.67 4.76 5.12 6.43

(0.000, −0.333, 0.500): 1.65 2.14 2.97 3.23 4.14 4.71 4.75 5.09 6.29

(0.333, 0.333, 0.000): 2.14 3.13 3.13 3.92 3.92 4.39 4.70 5.62 5.62

(0.333, 0.333, 0.500): 2.22 3.00 3.00 3.90 3.90 4.47 4.64 5.71 5.71

Further known sources of error: the electrons' incomplete convergence; the phonons' missing dipole–dipole term.
